# Local structure and the atoms' vibrations: Yb8Sm4Eu15, polymorph F3 (part 2 of 3)

Yb8Sm4Eu15 is treated as an alloy, with no charges.

## Ordering F3-596

The phonons are the learned potential's, from a supercell of 1026 atoms and a mesh of 6×8×6 wave vectors. Distances are those of its static structure, with no thermal expansion.

### Near contacts

Each row is a set of contacts that symmetry makes equal, in the first shell of its two elements. Two elements are listed if their shortest distance is within 1.25 times the larger of their nearest-neighbour distances. A shell ends at the widest gap in their distances that begins within 1.35 times the shortest. σ² is in Å². The last column is the share of the two atoms' separate motion at 300 K that their moving together removes.

| Pair | Length (Å) | In the primitive cell | σ² at 20 K | σ² at 100 K | σ² at 200 K | σ² at 300 K | σ² at 450 K | σ² at 600 K | Correlation |
| --- | --- | --- | --- | --- | --- | --- | --- | --- | --- |
| Sm–Sm | 3.623 | 1 | 0.0034 | 0.0078 | 0.0149 | 0.0221 | 0.0330 | 0.0440 | 59% |
| Sm–Sm | 3.648 | 1 | 0.0034 | 0.0079 | 0.0150 | 0.0222 | 0.0332 | 0.0442 | 59% |
| Sm–Sm | 3.696 | 1 | 0.0036 | 0.0084 | 0.0161 | 0.0239 | 0.0358 | 0.0476 | 58% |
| Sm–Sm | 3.702 | 1 | 0.0037 | 0.0089 | 0.0170 | 0.0253 | 0.0378 | 0.0503 | 59% |
| Sm–Sm | 3.704 | 1 | 0.0036 | 0.0085 | 0.0161 | 0.0240 | 0.0358 | 0.0476 | 56% |
| Sm–Sm | 3.715 | 1 | 0.0036 | 0.0089 | 0.0169 | 0.0252 | 0.0376 | 0.0501 | 57% |
| Sm–Sm | 3.717 | 1 | 0.0037 | 0.0089 | 0.0171 | 0.0254 | 0.0379 | 0.0505 | 58% |
| Sm–Sm | 3.733 | 1 | 0.0037 | 0.0090 | 0.0172 | 0.0256 | 0.0382 | 0.0509 | 55% |
| Sm–Sm | 4.105 | 1 | 0.0052 | 0.0162 | 0.0315 | 0.0471 | 0.0705 | 0.0939 | 10% |
| Sm–Sm | 4.303 | 1 | 0.0063 | 0.0211 | 0.0414 | 0.0619 | 0.0927 | 0.1235 | −2% |
| Sm–Eu | 3.636 | 1 | 0.0032 | 0.0070 | 0.0132 | 0.0195 | 0.0291 | 0.0388 | 63% |
| Sm–Eu | 3.659 | 1 | 0.0032 | 0.0071 | 0.0134 | 0.0199 | 0.0296 | 0.0395 | 63% |
| Sm–Eu | 3.693 | 1 | 0.0033 | 0.0073 | 0.0138 | 0.0205 | 0.0306 | 0.0407 | 60% |
| Sm–Eu | 3.700 | 1 | 0.0033 | 0.0075 | 0.0142 | 0.0211 | 0.0315 | 0.0419 | 61% |
| Sm–Eu | 3.716 | 1 | 0.0033 | 0.0075 | 0.0143 | 0.0212 | 0.0316 | 0.0421 | 60% |
| Sm–Eu | 3.718 | 1 | 0.0033 | 0.0076 | 0.0145 | 0.0215 | 0.0320 | 0.0427 | 59% |
| Sm–Eu | 3.733 | 1 | 0.0034 | 0.0078 | 0.0149 | 0.0221 | 0.0330 | 0.0439 | 60% |
| Sm–Eu | 3.734 | 1 | 0.0034 | 0.0078 | 0.0148 | 0.0219 | 0.0328 | 0.0436 | 59% |
| Sm–Eu | 3.735 | 1 | 0.0034 | 0.0079 | 0.0151 | 0.0224 | 0.0334 | 0.0445 | 60% |
| Sm–Eu | 3.735 | 1 | 0.0034 | 0.0077 | 0.0146 | 0.0216 | 0.0323 | 0.0430 | 60% |
| Sm–Eu | 3.738 | 1 | 0.0034 | 0.0081 | 0.0153 | 0.0228 | 0.0340 | 0.0453 | 60% |
| Sm–Eu | 3.746 | 1 | 0.0034 | 0.0077 | 0.0146 | 0.0217 | 0.0324 | 0.0432 | 57% |
| Sm–Eu | 3.747 | 1 | 0.0034 | 0.0078 | 0.0148 | 0.0220 | 0.0329 | 0.0438 | 58% |
| Sm–Eu | 3.749 | 1 | 0.0034 | 0.0080 | 0.0152 | 0.0225 | 0.0337 | 0.0448 | 58% |
| Sm–Eu | 3.755 | 1 | 0.0034 | 0.0079 | 0.0150 | 0.0223 | 0.0332 | 0.0443 | 58% |
| Sm–Eu | 3.756 | 1 | 0.0035 | 0.0081 | 0.0155 | 0.0230 | 0.0344 | 0.0458 | 59% |
| Sm–Eu | 3.761 | 1 | 0.0035 | 0.0084 | 0.0159 | 0.0237 | 0.0353 | 0.0470 | 60% |
| Sm–Eu | 3.764 | 1 | 0.0034 | 0.0080 | 0.0153 | 0.0227 | 0.0339 | 0.0451 | 58% |
| Sm–Eu | 3.766 | 1 | 0.0034 | 0.0080 | 0.0153 | 0.0227 | 0.0339 | 0.0451 | 57% |
| Sm–Eu | 3.767 | 1 | 0.0035 | 0.0082 | 0.0156 | 0.0232 | 0.0347 | 0.0461 | 58% |
| Sm–Eu | 3.769 | 1 | 0.0034 | 0.0079 | 0.0150 | 0.0222 | 0.0332 | 0.0442 | 58% |
| Sm–Eu | 3.777 | 1 | 0.0035 | 0.0084 | 0.0160 | 0.0239 | 0.0356 | 0.0474 | 57% |
| Sm–Eu | 3.779 | 1 | 0.0034 | 0.0080 | 0.0152 | 0.0225 | 0.0337 | 0.0448 | 56% |
| Sm–Eu | 3.781 | 1 | 0.0035 | 0.0083 | 0.0158 | 0.0234 | 0.0350 | 0.0466 | 58% |
| Sm–Eu | 3.782 | 1 | 0.0035 | 0.0081 | 0.0155 | 0.0230 | 0.0344 | 0.0457 | 57% |
| Sm–Eu | 3.796 | 1 | 0.0035 | 0.0082 | 0.0156 | 0.0231 | 0.0345 | 0.0460 | 54% |
| Sm–Eu | 3.801 | 1 | 0.0035 | 0.0083 | 0.0157 | 0.0234 | 0.0349 | 0.0465 | 56% |
| Sm–Eu | 3.801 | 1 | 0.0035 | 0.0084 | 0.0160 | 0.0238 | 0.0355 | 0.0473 | 56% |
| Sm–Eu | 3.818 | 1 | 0.0036 | 0.0086 | 0.0164 | 0.0243 | 0.0364 | 0.0484 | 55% |
| Sm–Eu | 3.854 | 1 | 0.0036 | 0.0088 | 0.0169 | 0.0251 | 0.0375 | 0.0500 | 53% |
| Sm–Eu | 4.151 | 1 | 0.0049 | 0.0149 | 0.0290 | 0.0433 | 0.0648 | 0.0863 | 15% |
| Sm–Eu | 4.165 | 1 | 0.0049 | 0.0147 | 0.0285 | 0.0426 | 0.0637 | 0.0849 | 16% |
| Sm–Eu | 4.199 | 1 | 0.0052 | 0.0161 | 0.0314 | 0.0469 | 0.0701 | 0.0934 | 12% |
| Sm–Eu | 4.210 | 1 | 0.0050 | 0.0152 | 0.0295 | 0.0441 | 0.0659 | 0.0878 | 13% |
| Sm–Eu | 4.257 | 1 | 0.0052 | 0.0161 | 0.0313 | 0.0468 | 0.0700 | 0.0933 | 11% |
| Sm–Eu | 4.272 | 1 | 0.0052 | 0.0159 | 0.0311 | 0.0464 | 0.0694 | 0.0924 | 9% |
| Sm–Eu | 4.294 | 1 | 0.0053 | 0.0165 | 0.0322 | 0.0481 | 0.0720 | 0.0959 | 9% |
| Sm–Eu | 4.304 | 1 | 0.0053 | 0.0166 | 0.0324 | 0.0484 | 0.0725 | 0.0966 | 8% |
| Sm–Eu | 4.306 | 1 | 0.0052 | 0.0161 | 0.0315 | 0.0470 | 0.0703 | 0.0937 | 9% |
| Sm–Eu | 4.308 | 1 | 0.0053 | 0.0165 | 0.0322 | 0.0481 | 0.0720 | 0.0960 | 11% |
| Sm–Eu | 4.328 | 1 | 0.0053 | 0.0168 | 0.0327 | 0.0489 | 0.0732 | 0.0975 | 8% |
| Sm–Eu | 4.331 | 1 | 0.0053 | 0.0165 | 0.0322 | 0.0481 | 0.0720 | 0.0960 | 9% |
| Sm–Eu | 4.336 | 1 | 0.0054 | 0.0170 | 0.0332 | 0.0496 | 0.0742 | 0.0989 | 9% |
| Sm–Eu | 4.336 | 1 | 0.0055 | 0.0173 | 0.0338 | 0.0504 | 0.0755 | 0.1006 | 7% |
| Sm–Eu | 4.349 | 1 | 0.0055 | 0.0176 | 0.0344 | 0.0514 | 0.0770 | 0.1026 | 8% |
| Sm–Eu | 4.353 | 1 | 0.0055 | 0.0174 | 0.0340 | 0.0507 | 0.0760 | 0.1012 | 5% |
| Sm–Eu | 4.389 | 1 | 0.0055 | 0.0176 | 0.0345 | 0.0515 | 0.0771 | 0.1027 | 6% |
| Sm–Eu | 4.391 | 1 | 0.0054 | 0.0172 | 0.0337 | 0.0503 | 0.0752 | 0.1003 | 5% |
| Sm–Eu | 4.394 | 1 | 0.0056 | 0.0178 | 0.0347 | 0.0519 | 0.0777 | 0.1035 | 6% |
| Sm–Eu | 4.407 | 1 | 0.0056 | 0.0179 | 0.0349 | 0.0522 | 0.0781 | 0.1041 | 3% |
| Sm–Eu | 4.420 | 1 | 0.0055 | 0.0174 | 0.0340 | 0.0508 | 0.0761 | 0.1014 | 7% |
| Sm–Eu | 4.434 | 1 | 0.0056 | 0.0178 | 0.0348 | 0.0520 | 0.0778 | 0.1037 | 3% |
| Sm–Eu | 4.436 | 1 | 0.0056 | 0.0178 | 0.0349 | 0.0521 | 0.0781 | 0.1040 | 5% |
| Sm–Eu | 4.442 | 1 | 0.0054 | 0.0169 | 0.0330 | 0.0493 | 0.0737 | 0.0982 | 6% |
| Sm–Eu | 4.455 | 1 | 0.0055 | 0.0176 | 0.0344 | 0.0513 | 0.0769 | 0.1024 | 4% |
| Yb–Sm | 3.660 | 1 | 0.0031 | 0.0072 | 0.0137 | 0.0204 | 0.0304 | 0.0405 | 62% |
| Yb–Sm | 3.677 | 1 | 0.0032 | 0.0074 | 0.0141 | 0.0210 | 0.0313 | 0.0417 | 61% |
| Yb–Sm | 3.682 | 1 | 0.0033 | 0.0076 | 0.0145 | 0.0215 | 0.0322 | 0.0428 | 63% |
| Yb–Sm | 3.689 | 1 | 0.0032 | 0.0074 | 0.0140 | 0.0209 | 0.0311 | 0.0415 | 61% |
| Yb–Sm | 3.695 | 1 | 0.0033 | 0.0077 | 0.0148 | 0.0219 | 0.0327 | 0.0436 | 63% |
| Yb–Sm | 3.698 | 1 | 0.0033 | 0.0078 | 0.0148 | 0.0221 | 0.0330 | 0.0439 | 61% |
| Yb–Sm | 3.700 | 1 | 0.0033 | 0.0077 | 0.0147 | 0.0219 | 0.0327 | 0.0436 | 60% |
| Yb–Sm | 3.704 | 1 | 0.0033 | 0.0079 | 0.0150 | 0.0222 | 0.0332 | 0.0442 | 61% |
| Yb–Sm | 3.709 | 1 | 0.0034 | 0.0080 | 0.0152 | 0.0226 | 0.0338 | 0.0450 | 62% |
| Yb–Sm | 3.714 | 1 | 0.0034 | 0.0081 | 0.0154 | 0.0229 | 0.0342 | 0.0455 | 63% |
| Yb–Sm | 3.716 | 1 | 0.0033 | 0.0079 | 0.0150 | 0.0223 | 0.0333 | 0.0444 | 59% |
| Yb–Sm | 3.717 | 1 | 0.0033 | 0.0080 | 0.0152 | 0.0226 | 0.0338 | 0.0449 | 59% |
| Yb–Sm | 3.728 | 1 | 0.0033 | 0.0079 | 0.0150 | 0.0223 | 0.0333 | 0.0443 | 59% |
| Yb–Sm | 3.730 | 1 | 0.0033 | 0.0079 | 0.0150 | 0.0223 | 0.0333 | 0.0443 | 59% |
| Yb–Sm | 3.732 | 1 | 0.0033 | 0.0080 | 0.0152 | 0.0226 | 0.0337 | 0.0449 | 58% |
| Yb–Sm | 3.737 | 1 | 0.0034 | 0.0081 | 0.0155 | 0.0231 | 0.0345 | 0.0459 | 59% |
| Yb–Sm | 3.743 | 1 | 0.0034 | 0.0081 | 0.0154 | 0.0229 | 0.0343 | 0.0456 | 58% |
| Yb–Sm | 3.773 | 1 | 0.0035 | 0.0085 | 0.0163 | 0.0242 | 0.0362 | 0.0482 | 58% |
| Yb–Sm | 4.136 | 1 | 0.0052 | 0.0163 | 0.0319 | 0.0476 | 0.0713 | 0.0950 | 9% |
| Yb–Sm | 4.202 | 1 | 0.0055 | 0.0181 | 0.0354 | 0.0529 | 0.0793 | 0.1056 | 4% |
| Yb–Sm | 4.205 | 1 | 0.0054 | 0.0174 | 0.0340 | 0.0509 | 0.0761 | 0.1015 | 4% |
| Yb–Sm | 4.219 | 1 | 0.0056 | 0.0184 | 0.0360 | 0.0538 | 0.0806 | 0.1074 | 2% |
| Yb–Sm | 4.270 | 1 | 0.0058 | 0.0192 | 0.0376 | 0.0562 | 0.0842 | 0.1122 | −2% |
| Yb–Sm | 4.274 | 1 | 0.0060 | 0.0202 | 0.0396 | 0.0592 | 0.0887 | 0.1182 | 0% |
| Yb–Sm | 4.286 | 1 | 0.0060 | 0.0201 | 0.0396 | 0.0591 | 0.0885 | 0.1180 | −1% |
| Yb–Sm | 4.307 | 1 | 0.0058 | 0.0195 | 0.0384 | 0.0573 | 0.0858 | 0.1144 | 0% |
| Yb–Sm | 4.311 | 1 | 0.0058 | 0.0194 | 0.0380 | 0.0568 | 0.0851 | 0.1133 | 0% |
| Yb–Sm | 4.330 | 1 | 0.0058 | 0.0195 | 0.0382 | 0.0571 | 0.0856 | 0.1140 | 0% |
| Yb–Sm | 4.340 | 1 | 0.0055 | 0.0178 | 0.0349 | 0.0521 | 0.0780 | 0.1039 | 2% |
| Yb–Sm | 4.355 | 1 | 0.0061 | 0.0206 | 0.0405 | 0.0606 | 0.0908 | 0.1210 | −2% |
| Yb–Sm | 4.380 | 1 | 0.0057 | 0.0188 | 0.0368 | 0.0549 | 0.0823 | 0.1096 | 2% |
| Yb–Sm | 4.385 | 1 | 0.0055 | 0.0178 | 0.0348 | 0.0519 | 0.0778 | 0.1036 | 3% |
| Yb–Sm | 4.389 | 1 | 0.0059 | 0.0198 | 0.0389 | 0.0582 | 0.0872 | 0.1161 | 1% |
| Yb–Sm | 4.395 | 1 | 0.0056 | 0.0185 | 0.0363 | 0.0543 | 0.0813 | 0.1083 | 2% |
| Yb–Sm | 4.470 | 1 | 0.0057 | 0.0187 | 0.0366 | 0.0548 | 0.0820 | 0.1093 | 3% |
| Yb–Sm | 4.510 | 1 | 0.0054 | 0.0174 | 0.0340 | 0.0508 | 0.0760 | 0.1013 | 5% |
| Yb–Sm | 4.565 | 1 | 0.0052 | 0.0167 | 0.0326 | 0.0487 | 0.0730 | 0.0972 | 8% |
| Eu–Eu | 3.753 | 1 | 0.0032 | 0.0072 | 0.0136 | 0.0201 | 0.0301 | 0.0400 | 58% |
| Eu–Eu | 3.761 | 1 | 0.0032 | 0.0072 | 0.0135 | 0.0201 | 0.0300 | 0.0399 | 57% |
| Eu–Eu | 3.761 | 1 | 0.0033 | 0.0074 | 0.0140 | 0.0207 | 0.0310 | 0.0412 | 59% |
| Eu–Eu | 3.762 | 1 | 0.0032 | 0.0073 | 0.0138 | 0.0204 | 0.0305 | 0.0405 | 59% |
| Eu–Eu | 3.765 | 1 | 0.0033 | 0.0074 | 0.0140 | 0.0208 | 0.0310 | 0.0413 | 60% |
| Eu–Eu | 3.767 | 1 | 0.0032 | 0.0073 | 0.0138 | 0.0204 | 0.0305 | 0.0405 | 58% |
| Eu–Eu | 3.768 | 1 | 0.0033 | 0.0074 | 0.0140 | 0.0208 | 0.0311 | 0.0414 | 58% |
| Eu–Eu | 3.769 | 1 | 0.0033 | 0.0074 | 0.0141 | 0.0209 | 0.0312 | 0.0416 | 58% |
| Eu–Eu | 3.772 | 1 | 0.0033 | 0.0075 | 0.0141 | 0.0210 | 0.0313 | 0.0417 | 59% |
| Eu–Eu | 3.773 | 1 | 0.0033 | 0.0073 | 0.0139 | 0.0206 | 0.0307 | 0.0409 | 58% |
| Eu–Eu | 3.778 | 1 | 0.0033 | 0.0074 | 0.0140 | 0.0207 | 0.0309 | 0.0412 | 59% |
| Eu–Eu | 3.782 | 1 | 0.0033 | 0.0077 | 0.0146 | 0.0217 | 0.0325 | 0.0432 | 58% |
| Eu–Eu | 3.783 | 1 | 0.0033 | 0.0077 | 0.0146 | 0.0217 | 0.0325 | 0.0432 | 59% |
| Eu–Eu | 3.784 | 1 | 0.0033 | 0.0075 | 0.0142 | 0.0211 | 0.0316 | 0.0420 | 58% |
| Eu–Eu | 3.785 | 1 | 0.0033 | 0.0074 | 0.0141 | 0.0209 | 0.0311 | 0.0414 | 58% |
| Eu–Eu | 3.786 | 1 | 0.0033 | 0.0075 | 0.0142 | 0.0211 | 0.0314 | 0.0419 | 58% |
| Eu–Eu | 3.786 | 1 | 0.0033 | 0.0075 | 0.0143 | 0.0212 | 0.0316 | 0.0421 | 58% |
| Eu–Eu | 3.786 | 1 | 0.0032 | 0.0072 | 0.0137 | 0.0203 | 0.0304 | 0.0404 | 56% |
| Eu–Eu | 3.787 | 1 | 0.0033 | 0.0074 | 0.0141 | 0.0209 | 0.0312 | 0.0415 | 57% |
| Eu–Eu | 3.788 | 1 | 0.0033 | 0.0074 | 0.0139 | 0.0207 | 0.0309 | 0.0411 | 57% |
| Eu–Eu | 3.789 | 1 | 0.0032 | 0.0073 | 0.0138 | 0.0205 | 0.0306 | 0.0407 | 56% |
| Eu–Eu | 3.789 | 1 | 0.0033 | 0.0075 | 0.0141 | 0.0210 | 0.0313 | 0.0417 | 56% |
| Eu–Eu | 3.790 | 1 | 0.0033 | 0.0075 | 0.0142 | 0.0211 | 0.0315 | 0.0419 | 57% |
| Eu–Eu | 3.791 | 1 | 0.0033 | 0.0077 | 0.0146 | 0.0217 | 0.0325 | 0.0432 | 57% |
| Eu–Eu | 3.793 | 1 | 0.0033 | 0.0073 | 0.0139 | 0.0206 | 0.0307 | 0.0409 | 55% |
| Eu–Eu | 3.793 | 1 | 0.0033 | 0.0075 | 0.0143 | 0.0212 | 0.0316 | 0.0421 | 58% |
| Eu–Eu | 3.793 | 1 | 0.0034 | 0.0079 | 0.0151 | 0.0224 | 0.0334 | 0.0445 | 60% |
| Eu–Eu | 3.794 | 1 | 0.0033 | 0.0076 | 0.0143 | 0.0213 | 0.0318 | 0.0423 | 59% |
| Eu–Eu | 3.794 | 1 | 0.0033 | 0.0075 | 0.0143 | 0.0212 | 0.0316 | 0.0421 | 57% |
| Eu–Eu | 3.794 | 1 | 0.0033 | 0.0076 | 0.0144 | 0.0213 | 0.0319 | 0.0424 | 57% |
| Eu–Eu | 3.794 | 1 | 0.0033 | 0.0075 | 0.0142 | 0.0210 | 0.0314 | 0.0418 | 56% |
| Eu–Eu | 3.795 | 1 | 0.0033 | 0.0074 | 0.0141 | 0.0209 | 0.0311 | 0.0415 | 57% |
| Eu–Eu | 3.796 | 1 | 0.0034 | 0.0077 | 0.0147 | 0.0218 | 0.0326 | 0.0434 | 58% |
| Eu–Eu | 3.797 | 1 | 0.0033 | 0.0073 | 0.0139 | 0.0206 | 0.0308 | 0.0410 | 56% |
| Eu–Eu | 3.802 | 1 | 0.0033 | 0.0077 | 0.0146 | 0.0216 | 0.0323 | 0.0430 | 57% |
| Eu–Eu | 3.803 | 1 | 0.0033 | 0.0077 | 0.0146 | 0.0217 | 0.0323 | 0.0431 | 57% |
| Eu–Eu | 3.808 | 1 | 0.0033 | 0.0076 | 0.0144 | 0.0213 | 0.0318 | 0.0424 | 56% |
| Eu–Eu | 3.808 | 1 | 0.0033 | 0.0076 | 0.0144 | 0.0214 | 0.0319 | 0.0425 | 56% |
| Eu–Eu | 3.809 | 1 | 0.0033 | 0.0076 | 0.0145 | 0.0216 | 0.0322 | 0.0428 | 56% |
| Eu–Eu | 3.810 | 1 | 0.0033 | 0.0077 | 0.0146 | 0.0216 | 0.0323 | 0.0430 | 57% |
| Eu–Eu | 3.810 | 1 | 0.0034 | 0.0078 | 0.0148 | 0.0219 | 0.0327 | 0.0436 | 57% |
| Eu–Eu | 3.811 | 1 | 0.0034 | 0.0078 | 0.0148 | 0.0219 | 0.0328 | 0.0436 | 58% |
| Eu–Eu | 3.811 | 1 | 0.0033 | 0.0077 | 0.0146 | 0.0216 | 0.0323 | 0.0430 | 57% |
| Eu–Eu | 3.811 | 1 | 0.0034 | 0.0078 | 0.0149 | 0.0221 | 0.0331 | 0.0440 | 57% |
| Eu–Eu | 3.811 | 1 | 0.0034 | 0.0078 | 0.0149 | 0.0221 | 0.0330 | 0.0439 | 57% |
| Eu–Eu | 3.814 | 1 | 0.0034 | 0.0078 | 0.0148 | 0.0221 | 0.0329 | 0.0438 | 57% |
| Eu–Eu | 3.815 | 1 | 0.0033 | 0.0076 | 0.0144 | 0.0214 | 0.0320 | 0.0425 | 55% |
| Eu–Eu | 3.816 | 1 | 0.0033 | 0.0077 | 0.0146 | 0.0217 | 0.0323 | 0.0430 | 56% |
| Eu–Eu | 3.816 | 1 | 0.0034 | 0.0078 | 0.0149 | 0.0221 | 0.0331 | 0.0440 | 55% |
| Eu–Eu | 3.819 | 1 | 0.0034 | 0.0077 | 0.0147 | 0.0218 | 0.0325 | 0.0433 | 55% |
| Eu–Eu | 3.821 | 1 | 0.0034 | 0.0078 | 0.0148 | 0.0220 | 0.0328 | 0.0437 | 56% |
| Eu–Eu | 3.826 | 1 | 0.0034 | 0.0079 | 0.0150 | 0.0223 | 0.0333 | 0.0444 | 57% |
| Eu–Eu | 3.828 | 1 | 0.0034 | 0.0081 | 0.0154 | 0.0228 | 0.0341 | 0.0454 | 58% |
| Eu–Eu | 3.828 | 1 | 0.0034 | 0.0079 | 0.0151 | 0.0224 | 0.0335 | 0.0445 | 57% |
| Eu–Eu | 3.828 | 1 | 0.0034 | 0.0079 | 0.0150 | 0.0222 | 0.0332 | 0.0442 | 56% |
| Eu–Eu | 3.833 | 1 | 0.0034 | 0.0080 | 0.0152 | 0.0226 | 0.0337 | 0.0449 | 57% |
| Eu–Eu | 3.836 | 1 | 0.0034 | 0.0080 | 0.0152 | 0.0226 | 0.0338 | 0.0449 | 55% |
| Eu–Eu | 3.836 | 1 | 0.0034 | 0.0081 | 0.0154 | 0.0229 | 0.0341 | 0.0455 | 56% |
| Eu–Eu | 3.840 | 1 | 0.0034 | 0.0081 | 0.0154 | 0.0229 | 0.0342 | 0.0456 | 58% |
| Eu–Eu | 3.843 | 1 | 0.0035 | 0.0082 | 0.0157 | 0.0234 | 0.0349 | 0.0464 | 56% |
| Eu–Eu | 3.845 | 1 | 0.0034 | 0.0078 | 0.0149 | 0.0222 | 0.0331 | 0.0440 | 56% |
| Eu–Eu | 3.845 | 1 | 0.0034 | 0.0080 | 0.0151 | 0.0225 | 0.0336 | 0.0447 | 56% |
| Eu–Eu | 3.846 | 1 | 0.0035 | 0.0081 | 0.0154 | 0.0229 | 0.0342 | 0.0456 | 55% |
| Eu–Eu | 3.847 | 1 | 0.0035 | 0.0082 | 0.0155 | 0.0231 | 0.0345 | 0.0459 | 55% |
| Eu–Eu | 3.853 | 1 | 0.0034 | 0.0081 | 0.0154 | 0.0229 | 0.0341 | 0.0454 | 56% |
| Eu–Eu | 3.854 | 1 | 0.0035 | 0.0082 | 0.0156 | 0.0232 | 0.0347 | 0.0461 | 57% |
| Eu–Eu | 3.855 | 1 | 0.0035 | 0.0081 | 0.0154 | 0.0230 | 0.0343 | 0.0456 | 55% |
| Eu–Eu | 3.857 | 1 | 0.0034 | 0.0079 | 0.0150 | 0.0223 | 0.0334 | 0.0444 | 53% |
| Eu–Eu | 4.202 | 1 | 0.0046 | 0.0133 | 0.0258 | 0.0385 | 0.0575 | 0.0767 | 20% |
| Eu–Eu | 4.216 | 1 | 0.0046 | 0.0134 | 0.0261 | 0.0389 | 0.0582 | 0.0775 | 19% |
| Eu–Eu | 4.229 | 1 | 0.0045 | 0.0130 | 0.0253 | 0.0377 | 0.0563 | 0.0751 | 19% |
| Eu–Eu | 4.234 | 1 | 0.0048 | 0.0142 | 0.0276 | 0.0412 | 0.0617 | 0.0822 | 16% |
| Eu–Eu | 4.235 | 1 | 0.0047 | 0.0140 | 0.0272 | 0.0406 | 0.0608 | 0.0810 | 18% |
| Eu–Eu | 4.239 | 1 | 0.0047 | 0.0140 | 0.0273 | 0.0407 | 0.0608 | 0.0811 | 17% |
| Eu–Eu | 4.241 | 1 | 0.0047 | 0.0137 | 0.0266 | 0.0397 | 0.0594 | 0.0791 | 19% |
| Eu–Eu | 4.243 | 1 | 0.0047 | 0.0138 | 0.0268 | 0.0400 | 0.0599 | 0.0797 | 17% |
| Eu–Eu | 4.257 | 1 | 0.0047 | 0.0137 | 0.0266 | 0.0396 | 0.0593 | 0.0790 | 18% |
| Eu–Eu | 4.257 | 1 | 0.0047 | 0.0136 | 0.0263 | 0.0393 | 0.0588 | 0.0783 | 17% |
| Eu–Eu | 4.264 | 1 | 0.0049 | 0.0148 | 0.0289 | 0.0431 | 0.0644 | 0.0859 | 16% |
| Eu–Eu | 4.265 | 1 | 0.0047 | 0.0137 | 0.0266 | 0.0397 | 0.0595 | 0.0792 | 18% |
| Eu–Eu | 4.265 | 1 | 0.0047 | 0.0140 | 0.0272 | 0.0406 | 0.0608 | 0.0809 | 17% |
| Eu–Eu | 4.275 | 1 | 0.0049 | 0.0149 | 0.0290 | 0.0433 | 0.0649 | 0.0864 | 15% |
| Eu–Eu | 4.290 | 1 | 0.0047 | 0.0139 | 0.0271 | 0.0404 | 0.0604 | 0.0805 | 16% |
| Eu–Eu | 4.310 | 1 | 0.0050 | 0.0152 | 0.0297 | 0.0443 | 0.0664 | 0.0884 | 15% |
| Eu–Eu | 4.312 | 1 | 0.0048 | 0.0144 | 0.0280 | 0.0418 | 0.0626 | 0.0834 | 14% |
| Eu–Eu | 4.314 | 1 | 0.0050 | 0.0154 | 0.0300 | 0.0447 | 0.0670 | 0.0892 | 12% |
| Eu–Eu | 4.317 | 1 | 0.0048 | 0.0145 | 0.0281 | 0.0420 | 0.0628 | 0.0837 | 15% |
| Eu–Eu | 4.326 | 1 | 0.0049 | 0.0148 | 0.0288 | 0.0430 | 0.0643 | 0.0857 | 15% |
| Eu–Eu | 4.331 | 1 | 0.0050 | 0.0151 | 0.0293 | 0.0438 | 0.0655 | 0.0873 | 13% |
| Eu–Eu | 4.332 | 1 | 0.0050 | 0.0150 | 0.0292 | 0.0435 | 0.0651 | 0.0867 | 15% |
| Eu–Eu | 4.336 | 1 | 0.0049 | 0.0147 | 0.0287 | 0.0428 | 0.0640 | 0.0853 | 15% |
| Eu–Eu | 4.336 | 1 | 0.0050 | 0.0151 | 0.0293 | 0.0438 | 0.0655 | 0.0873 | 12% |
| Eu–Eu | 4.343 | 1 | 0.0051 | 0.0159 | 0.0310 | 0.0463 | 0.0694 | 0.0924 | 12% |
| Eu–Eu | 4.349 | 1 | 0.0050 | 0.0149 | 0.0291 | 0.0434 | 0.0650 | 0.0865 | 14% |
| Eu–Eu | 4.354 | 1 | 0.0051 | 0.0158 | 0.0308 | 0.0460 | 0.0688 | 0.0917 | 12% |
| Eu–Eu | 4.360 | 1 | 0.0052 | 0.0163 | 0.0317 | 0.0474 | 0.0709 | 0.0945 | 11% |
| Eu–Eu | 4.360 | 1 | 0.0050 | 0.0150 | 0.0292 | 0.0436 | 0.0652 | 0.0868 | 12% |
| Eu–Eu | 4.361 | 1 | 0.0050 | 0.0153 | 0.0299 | 0.0446 | 0.0668 | 0.0890 | 11% |
| Eu–Eu | 4.365 | 1 | 0.0050 | 0.0152 | 0.0297 | 0.0443 | 0.0664 | 0.0884 | 12% |
| Eu–Eu | 4.367 | 1 | 0.0050 | 0.0152 | 0.0297 | 0.0443 | 0.0664 | 0.0884 | 13% |
| Eu–Eu | 4.368 | 1 | 0.0050 | 0.0151 | 0.0294 | 0.0439 | 0.0658 | 0.0876 | 13% |
| Eu–Eu | 4.373 | 1 | 0.0051 | 0.0156 | 0.0305 | 0.0455 | 0.0681 | 0.0907 | 11% |
| Eu–Eu | 4.375 | 1 | 0.0049 | 0.0149 | 0.0289 | 0.0432 | 0.0646 | 0.0861 | 12% |
| Eu–Eu | 4.379 | 1 | 0.0049 | 0.0148 | 0.0288 | 0.0430 | 0.0644 | 0.0858 | 12% |
| Eu–Eu | 4.379 | 1 | 0.0051 | 0.0157 | 0.0305 | 0.0456 | 0.0682 | 0.0909 | 11% |
| Eu–Eu | 4.385 | 1 | 0.0051 | 0.0155 | 0.0302 | 0.0450 | 0.0674 | 0.0898 | 12% |
| Eu–Eu | 4.392 | 1 | 0.0050 | 0.0152 | 0.0295 | 0.0441 | 0.0660 | 0.0879 | 12% |
| Eu–Eu | 4.394 | 1 | 0.0050 | 0.0153 | 0.0298 | 0.0444 | 0.0665 | 0.0885 | 11% |
| Eu–Eu | 4.403 | 1 | 0.0050 | 0.0154 | 0.0300 | 0.0448 | 0.0670 | 0.0893 | 11% |
| Eu–Eu | 4.411 | 1 | 0.0051 | 0.0156 | 0.0304 | 0.0454 | 0.0680 | 0.0905 | 11% |
| Eu–Eu | 4.421 | 1 | 0.0051 | 0.0155 | 0.0302 | 0.0451 | 0.0675 | 0.0899 | 11% |
| Eu–Eu | 4.425 | 1 | 0.0051 | 0.0155 | 0.0303 | 0.0452 | 0.0677 | 0.0902 | 12% |
| Eu–Eu | 4.428 | 1 | 0.0051 | 0.0157 | 0.0305 | 0.0456 | 0.0682 | 0.0909 | 11% |
| Eu–Eu | 4.444 | 1 | 0.0051 | 0.0155 | 0.0302 | 0.0451 | 0.0676 | 0.0900 | 10% |
| Eu–Eu | 4.460 | 1 | 0.0052 | 0.0160 | 0.0311 | 0.0465 | 0.0696 | 0.0927 | 9% |
| Eu–Eu | 4.465 | 1 | 0.0051 | 0.0156 | 0.0305 | 0.0455 | 0.0680 | 0.0906 | 10% |
| Eu–Eu | 4.475 | 1 | 0.0052 | 0.0160 | 0.0313 | 0.0467 | 0.0700 | 0.0932 | 10% |
| Eu–Eu | 4.477 | 1 | 0.0052 | 0.0163 | 0.0318 | 0.0476 | 0.0712 | 0.0948 | 9% |
| Eu–Eu | 4.579 | 1 | 0.0051 | 0.0158 | 0.0307 | 0.0459 | 0.0687 | 0.0915 | 7% |
| Yb–Eu | 3.674 | 1 | 0.0030 | 0.0068 | 0.0128 | 0.0190 | 0.0283 | 0.0377 | 62% |
| Yb–Eu | 3.680 | 1 | 0.0031 | 0.0069 | 0.0131 | 0.0194 | 0.0290 | 0.0386 | 64% |
| Yb–Eu | 3.693 | 1 | 0.0031 | 0.0069 | 0.0132 | 0.0195 | 0.0292 | 0.0388 | 63% |
| Yb–Eu | 3.695 | 1 | 0.0031 | 0.0070 | 0.0132 | 0.0196 | 0.0292 | 0.0389 | 61% |
| Yb–Eu | 3.699 | 1 | 0.0031 | 0.0070 | 0.0133 | 0.0197 | 0.0295 | 0.0392 | 62% |
| Yb–Eu | 3.704 | 1 | 0.0031 | 0.0071 | 0.0135 | 0.0201 | 0.0300 | 0.0399 | 61% |
| Yb–Eu | 3.705 | 1 | 0.0031 | 0.0070 | 0.0133 | 0.0197 | 0.0295 | 0.0392 | 61% |
| Yb–Eu | 3.714 | 1 | 0.0031 | 0.0072 | 0.0136 | 0.0202 | 0.0302 | 0.0402 | 60% |
| Yb–Eu | 3.719 | 1 | 0.0031 | 0.0070 | 0.0133 | 0.0197 | 0.0295 | 0.0392 | 59% |
| Yb–Eu | 3.720 | 1 | 0.0032 | 0.0073 | 0.0139 | 0.0207 | 0.0308 | 0.0411 | 61% |
| Yb–Eu | 3.721 | 1 | 0.0032 | 0.0075 | 0.0142 | 0.0211 | 0.0315 | 0.0420 | 61% |
| Yb–Eu | 3.724 | 1 | 0.0032 | 0.0074 | 0.0141 | 0.0209 | 0.0313 | 0.0416 | 62% |
| Yb–Eu | 3.727 | 1 | 0.0031 | 0.0072 | 0.0137 | 0.0203 | 0.0304 | 0.0404 | 61% |
| Yb–Eu | 3.727 | 1 | 0.0032 | 0.0076 | 0.0144 | 0.0214 | 0.0319 | 0.0425 | 62% |
| Yb–Eu | 3.727 | 1 | 0.0032 | 0.0073 | 0.0138 | 0.0205 | 0.0307 | 0.0408 | 60% |
| Yb–Eu | 3.729 | 1 | 0.0032 | 0.0073 | 0.0138 | 0.0206 | 0.0307 | 0.0409 | 60% |
| Yb–Eu | 3.730 | 1 | 0.0031 | 0.0072 | 0.0136 | 0.0203 | 0.0302 | 0.0403 | 59% |
| Yb–Eu | 3.730 | 1 | 0.0032 | 0.0073 | 0.0139 | 0.0206 | 0.0308 | 0.0410 | 60% |
| Yb–Eu | 3.731 | 1 | 0.0032 | 0.0075 | 0.0142 | 0.0212 | 0.0316 | 0.0421 | 62% |
| Yb–Eu | 3.731 | 1 | 0.0031 | 0.0070 | 0.0133 | 0.0198 | 0.0295 | 0.0393 | 58% |
| Yb–Eu | 3.732 | 1 | 0.0032 | 0.0073 | 0.0139 | 0.0206 | 0.0307 | 0.0409 | 61% |
| Yb–Eu | 3.732 | 1 | 0.0032 | 0.0074 | 0.0141 | 0.0210 | 0.0313 | 0.0417 | 61% |
| Yb–Eu | 3.735 | 1 | 0.0032 | 0.0073 | 0.0139 | 0.0206 | 0.0308 | 0.0410 | 60% |
| Yb–Eu | 3.736 | 1 | 0.0033 | 0.0077 | 0.0146 | 0.0217 | 0.0324 | 0.0431 | 61% |
| Yb–Eu | 3.737 | 1 | 0.0032 | 0.0073 | 0.0139 | 0.0207 | 0.0309 | 0.0412 | 60% |
| Yb–Eu | 3.740 | 1 | 0.0032 | 0.0075 | 0.0142 | 0.0211 | 0.0315 | 0.0419 | 60% |
| Yb–Eu | 3.742 | 1 | 0.0032 | 0.0075 | 0.0143 | 0.0212 | 0.0317 | 0.0423 | 59% |
| Yb–Eu | 3.744 | 1 | 0.0032 | 0.0077 | 0.0146 | 0.0217 | 0.0324 | 0.0431 | 59% |
| Yb–Eu | 3.744 | 1 | 0.0032 | 0.0075 | 0.0143 | 0.0213 | 0.0318 | 0.0424 | 60% |
| Yb–Eu | 3.745 | 1 | 0.0032 | 0.0074 | 0.0141 | 0.0210 | 0.0313 | 0.0417 | 59% |
| Yb–Eu | 3.746 | 1 | 0.0032 | 0.0074 | 0.0140 | 0.0208 | 0.0311 | 0.0414 | 58% |
| Yb–Eu | 3.747 | 1 | 0.0032 | 0.0077 | 0.0146 | 0.0217 | 0.0324 | 0.0431 | 60% |
| Yb–Eu | 3.748 | 1 | 0.0032 | 0.0076 | 0.0144 | 0.0214 | 0.0319 | 0.0425 | 61% |
| Yb–Eu | 3.748 | 1 | 0.0032 | 0.0075 | 0.0143 | 0.0213 | 0.0318 | 0.0423 | 59% |
| Yb–Eu | 3.749 | 1 | 0.0033 | 0.0077 | 0.0147 | 0.0218 | 0.0325 | 0.0433 | 61% |
| Yb–Eu | 3.751 | 1 | 0.0032 | 0.0075 | 0.0143 | 0.0213 | 0.0317 | 0.0423 | 59% |
| Yb–Eu | 3.752 | 1 | 0.0032 | 0.0075 | 0.0144 | 0.0213 | 0.0318 | 0.0424 | 60% |
| Yb–Eu | 3.756 | 1 | 0.0033 | 0.0077 | 0.0147 | 0.0218 | 0.0326 | 0.0433 | 61% |
| Yb–Eu | 3.757 | 1 | 0.0032 | 0.0076 | 0.0145 | 0.0215 | 0.0321 | 0.0427 | 60% |
| Yb–Eu | 3.758 | 1 | 0.0032 | 0.0075 | 0.0143 | 0.0213 | 0.0318 | 0.0423 | 59% |
| Yb–Eu | 3.759 | 1 | 0.0032 | 0.0076 | 0.0145 | 0.0215 | 0.0321 | 0.0427 | 57% |
| Yb–Eu | 3.761 | 1 | 0.0033 | 0.0078 | 0.0148 | 0.0219 | 0.0328 | 0.0436 | 59% |
| Yb–Eu | 3.762 | 1 | 0.0032 | 0.0076 | 0.0145 | 0.0216 | 0.0323 | 0.0430 | 59% |
| Yb–Eu | 3.763 | 1 | 0.0033 | 0.0078 | 0.0150 | 0.0222 | 0.0332 | 0.0442 | 61% |
| Yb–Eu | 3.770 | 1 | 0.0033 | 0.0078 | 0.0149 | 0.0221 | 0.0331 | 0.0440 | 58% |
| Yb–Eu | 3.771 | 1 | 0.0033 | 0.0078 | 0.0148 | 0.0220 | 0.0329 | 0.0438 | 60% |
| Yb–Eu | 3.775 | 1 | 0.0033 | 0.0079 | 0.0151 | 0.0224 | 0.0334 | 0.0445 | 58% |
| Yb–Eu | 3.775 | 1 | 0.0033 | 0.0079 | 0.0152 | 0.0225 | 0.0337 | 0.0448 | 59% |
| Yb–Eu | 3.776 | 1 | 0.0033 | 0.0080 | 0.0152 | 0.0226 | 0.0337 | 0.0449 | 58% |
| Yb–Eu | 3.776 | 1 | 0.0033 | 0.0080 | 0.0152 | 0.0226 | 0.0337 | 0.0449 | 59% |
| Yb–Eu | 3.779 | 1 | 0.0034 | 0.0081 | 0.0155 | 0.0230 | 0.0343 | 0.0457 | 60% |
| Yb–Eu | 3.780 | 1 | 0.0033 | 0.0079 | 0.0150 | 0.0223 | 0.0333 | 0.0443 | 58% |
| Yb–Eu | 3.781 | 1 | 0.0034 | 0.0080 | 0.0154 | 0.0228 | 0.0341 | 0.0454 | 59% |
| Yb–Eu | 3.782 | 1 | 0.0034 | 0.0082 | 0.0157 | 0.0233 | 0.0348 | 0.0463 | 58% |
| Yb–Eu | 3.783 | 1 | 0.0034 | 0.0081 | 0.0155 | 0.0230 | 0.0343 | 0.0457 | 59% |
| Yb–Eu | 3.784 | 1 | 0.0034 | 0.0081 | 0.0154 | 0.0229 | 0.0343 | 0.0456 | 57% |
| Yb–Eu | 3.784 | 1 | 0.0033 | 0.0078 | 0.0148 | 0.0220 | 0.0328 | 0.0437 | 57% |
| Yb–Eu | 3.784 | 1 | 0.0033 | 0.0079 | 0.0150 | 0.0223 | 0.0333 | 0.0443 | 58% |
| Yb–Eu | 3.786 | 1 | 0.0033 | 0.0078 | 0.0149 | 0.0222 | 0.0331 | 0.0441 | 57% |
| Yb–Eu | 3.787 | 1 | 0.0033 | 0.0077 | 0.0147 | 0.0219 | 0.0327 | 0.0435 | 58% |
| Yb–Eu | 3.788 | 1 | 0.0033 | 0.0080 | 0.0153 | 0.0227 | 0.0339 | 0.0451 | 58% |
| Yb–Eu | 3.788 | 1 | 0.0033 | 0.0080 | 0.0153 | 0.0227 | 0.0340 | 0.0452 | 59% |
| Yb–Eu | 3.790 | 1 | 0.0033 | 0.0080 | 0.0152 | 0.0226 | 0.0338 | 0.0450 | 57% |
| Yb–Eu | 3.791 | 1 | 0.0033 | 0.0079 | 0.0151 | 0.0224 | 0.0335 | 0.0446 | 57% |
| Yb–Eu | 3.801 | 1 | 0.0033 | 0.0080 | 0.0153 | 0.0227 | 0.0339 | 0.0452 | 57% |
| Yb–Eu | 3.801 | 1 | 0.0033 | 0.0080 | 0.0152 | 0.0226 | 0.0338 | 0.0450 | 56% |
| Yb–Eu | 3.802 | 1 | 0.0033 | 0.0080 | 0.0154 | 0.0228 | 0.0341 | 0.0454 | 56% |
| Yb–Eu | 3.802 | 1 | 0.0034 | 0.0083 | 0.0158 | 0.0235 | 0.0351 | 0.0468 | 57% |
| Yb–Eu | 3.822 | 1 | 0.0034 | 0.0082 | 0.0156 | 0.0233 | 0.0348 | 0.0463 | 55% |
| Yb–Eu | 3.830 | 1 | 0.0034 | 0.0082 | 0.0157 | 0.0233 | 0.0348 | 0.0463 | 54% |
| Yb–Eu | 3.834 | 1 | 0.0034 | 0.0084 | 0.0160 | 0.0238 | 0.0356 | 0.0474 | 54% |
| Yb–Eu | 3.836 | 1 | 0.0035 | 0.0087 | 0.0166 | 0.0247 | 0.0370 | 0.0492 | 56% |
| Yb–Eu | 3.846 | 1 | 0.0035 | 0.0088 | 0.0168 | 0.0250 | 0.0373 | 0.0497 | 56% |
| Yb–Eu | 3.859 | 1 | 0.0036 | 0.0089 | 0.0170 | 0.0254 | 0.0379 | 0.0505 | 55% |
| Yb–Eu | 4.183 | 1 | 0.0049 | 0.0154 | 0.0300 | 0.0448 | 0.0671 | 0.0894 | 13% |
| Yb–Eu | 4.187 | 1 | 0.0048 | 0.0149 | 0.0290 | 0.0433 | 0.0647 | 0.0863 | 14% |
| Yb–Eu | 4.206 | 1 | 0.0051 | 0.0162 | 0.0317 | 0.0473 | 0.0708 | 0.0943 | 9% |
| Yb–Eu | 4.227 | 1 | 0.0050 | 0.0158 | 0.0308 | 0.0460 | 0.0688 | 0.0917 | 11% |
| Yb–Eu | 4.242 | 1 | 0.0053 | 0.0172 | 0.0337 | 0.0504 | 0.0754 | 0.1005 | 6% |
| Yb–Eu | 4.247 | 1 | 0.0052 | 0.0165 | 0.0322 | 0.0481 | 0.0720 | 0.0959 | 9% |
| Yb–Eu | 4.268 | 1 | 0.0052 | 0.0166 | 0.0325 | 0.0485 | 0.0726 | 0.0968 | 8% |
| Yb–Eu | 4.269 | 1 | 0.0052 | 0.0167 | 0.0327 | 0.0488 | 0.0731 | 0.0974 | 9% |
| Yb–Eu | 4.271 | 1 | 0.0052 | 0.0168 | 0.0328 | 0.0490 | 0.0733 | 0.0977 | 6% |
| Yb–Eu | 4.273 | 1 | 0.0054 | 0.0175 | 0.0342 | 0.0512 | 0.0766 | 0.1021 | 6% |
| Yb–Eu | 4.280 | 1 | 0.0052 | 0.0167 | 0.0326 | 0.0486 | 0.0728 | 0.0970 | 9% |
| Yb–Eu | 4.286 | 1 | 0.0054 | 0.0176 | 0.0344 | 0.0514 | 0.0770 | 0.1026 | 5% |
| Yb–Eu | 4.287 | 1 | 0.0053 | 0.0173 | 0.0339 | 0.0506 | 0.0758 | 0.1010 | 7% |
| Yb–Eu | 4.288 | 1 | 0.0051 | 0.0163 | 0.0319 | 0.0476 | 0.0713 | 0.0949 | 8% |
| Yb–Eu | 4.294 | 1 | 0.0053 | 0.0172 | 0.0336 | 0.0502 | 0.0751 | 0.1001 | 7% |
| Yb–Eu | 4.296 | 1 | 0.0053 | 0.0170 | 0.0333 | 0.0498 | 0.0745 | 0.0993 | 6% |
| Yb–Eu | 4.296 | 1 | 0.0054 | 0.0174 | 0.0341 | 0.0509 | 0.0763 | 0.1016 | 6% |
| Yb–Eu | 4.299 | 1 | 0.0051 | 0.0163 | 0.0319 | 0.0476 | 0.0713 | 0.0950 | 7% |
| Yb–Eu | 4.300 | 1 | 0.0055 | 0.0178 | 0.0350 | 0.0522 | 0.0782 | 0.1042 | 5% |
| Yb–Eu | 4.301 | 1 | 0.0052 | 0.0164 | 0.0322 | 0.0480 | 0.0719 | 0.0958 | 8% |
| Yb–Eu | 4.309 | 1 | 0.0054 | 0.0177 | 0.0346 | 0.0517 | 0.0774 | 0.1031 | 5% |
| Yb–Eu | 4.327 | 1 | 0.0055 | 0.0181 | 0.0354 | 0.0529 | 0.0792 | 0.1056 | 3% |
| Yb–Eu | 4.332 | 1 | 0.0054 | 0.0174 | 0.0341 | 0.0510 | 0.0763 | 0.1017 | 5% |
| Yb–Eu | 4.333 | 1 | 0.0053 | 0.0173 | 0.0339 | 0.0506 | 0.0758 | 0.1010 | 6% |
| Yb–Eu | 4.333 | 1 | 0.0053 | 0.0168 | 0.0329 | 0.0491 | 0.0735 | 0.0979 | 7% |
| Yb–Eu | 4.335 | 1 | 0.0052 | 0.0167 | 0.0327 | 0.0489 | 0.0732 | 0.0976 | 7% |
| Yb–Eu | 4.335 | 1 | 0.0054 | 0.0175 | 0.0342 | 0.0512 | 0.0766 | 0.1021 | 6% |
| Yb–Eu | 4.340 | 1 | 0.0054 | 0.0174 | 0.0340 | 0.0508 | 0.0761 | 0.1014 | 6% |
| Yb–Eu | 4.351 | 1 | 0.0055 | 0.0181 | 0.0355 | 0.0531 | 0.0795 | 0.1060 | 4% |
| Yb–Eu | 4.369 | 1 | 0.0055 | 0.0182 | 0.0356 | 0.0532 | 0.0797 | 0.1062 | 4% |
| Yb–Eu | 4.372 | 1 | 0.0054 | 0.0176 | 0.0345 | 0.0515 | 0.0771 | 0.1028 | 5% |
| Yb–Eu | 4.374 | 1 | 0.0055 | 0.0182 | 0.0357 | 0.0534 | 0.0800 | 0.1066 | 5% |
| Yb–Eu | 4.385 | 1 | 0.0053 | 0.0172 | 0.0337 | 0.0504 | 0.0755 | 0.1005 | 5% |
| Yb–Eu | 4.388 | 1 | 0.0053 | 0.0170 | 0.0333 | 0.0497 | 0.0744 | 0.0992 | 6% |
| Yb–Eu | 4.389 | 1 | 0.0052 | 0.0164 | 0.0320 | 0.0478 | 0.0716 | 0.0954 | 7% |
| Yb–Eu | 4.390 | 1 | 0.0053 | 0.0171 | 0.0334 | 0.0499 | 0.0748 | 0.0996 | 6% |
| Yb–Eu | 4.397 | 1 | 0.0052 | 0.0168 | 0.0328 | 0.0490 | 0.0734 | 0.0978 | 6% |
| Yb–Eu | 4.400 | 1 | 0.0053 | 0.0170 | 0.0333 | 0.0498 | 0.0745 | 0.0993 | 5% |
| Yb–Eu | 4.406 | 1 | 0.0055 | 0.0180 | 0.0352 | 0.0526 | 0.0788 | 0.1050 | 6% |
| Yb–Eu | 4.410 | 1 | 0.0052 | 0.0165 | 0.0324 | 0.0483 | 0.0723 | 0.0964 | 7% |
| Yb–Eu | 4.413 | 1 | 0.0052 | 0.0168 | 0.0328 | 0.0490 | 0.0734 | 0.0978 | 7% |
| Yb–Eu | 4.414 | 1 | 0.0053 | 0.0171 | 0.0334 | 0.0499 | 0.0748 | 0.0996 | 7% |
| Yb–Eu | 4.424 | 1 | 0.0054 | 0.0178 | 0.0349 | 0.0521 | 0.0780 | 0.1039 | 6% |
| Yb–Eu | 4.428 | 1 | 0.0052 | 0.0164 | 0.0320 | 0.0478 | 0.0716 | 0.0954 | 8% |
| Yb–Eu | 4.430 | 1 | 0.0054 | 0.0173 | 0.0339 | 0.0507 | 0.0759 | 0.1012 | 6% |
| Yb–Eu | 4.433 | 1 | 0.0053 | 0.0168 | 0.0329 | 0.0491 | 0.0735 | 0.0980 | 8% |
| Yb–Eu | 4.438 | 1 | 0.0055 | 0.0180 | 0.0352 | 0.0525 | 0.0787 | 0.1048 | 7% |
| Yb–Eu | 4.453 | 1 | 0.0053 | 0.0169 | 0.0331 | 0.0494 | 0.0740 | 0.0986 | 8% |
| Yb–Eu | 4.467 | 1 | 0.0052 | 0.0165 | 0.0322 | 0.0481 | 0.0720 | 0.0959 | 9% |
| Yb–Eu | 4.478 | 1 | 0.0051 | 0.0163 | 0.0319 | 0.0477 | 0.0714 | 0.0951 | 9% |
| Yb–Eu | 4.487 | 1 | 0.0051 | 0.0159 | 0.0310 | 0.0463 | 0.0693 | 0.0924 | 10% |
| Yb–Eu | 4.528 | 1 | 0.0053 | 0.0169 | 0.0330 | 0.0493 | 0.0737 | 0.0983 | 7% |
| Yb–Eu | 4.569 | 1 | 0.0052 | 0.0166 | 0.0325 | 0.0486 | 0.0727 | 0.0969 | 7% |
| Yb–Yb | 3.642 | 1 | 0.0030 | 0.0071 | 0.0136 | 0.0202 | 0.0301 | 0.0401 | 63% |
| Yb–Yb | 3.667 | 1 | 0.0031 | 0.0073 | 0.0140 | 0.0208 | 0.0311 | 0.0414 | 60% |
| Yb–Yb | 3.677 | 1 | 0.0031 | 0.0073 | 0.0140 | 0.0208 | 0.0311 | 0.0414 | 61% |
| Yb–Yb | 3.679 | 1 | 0.0032 | 0.0076 | 0.0145 | 0.0216 | 0.0322 | 0.0429 | 61% |
| Yb–Yb | 3.682 | 1 | 0.0032 | 0.0078 | 0.0150 | 0.0222 | 0.0332 | 0.0442 | 62% |
| Yb–Yb | 3.684 | 1 | 0.0032 | 0.0077 | 0.0146 | 0.0217 | 0.0325 | 0.0433 | 62% |
| Yb–Yb | 3.696 | 1 | 0.0032 | 0.0077 | 0.0148 | 0.0219 | 0.0328 | 0.0437 | 60% |
| Yb–Yb | 3.697 | 1 | 0.0032 | 0.0078 | 0.0150 | 0.0223 | 0.0333 | 0.0444 | 60% |
| Yb–Yb | 3.701 | 1 | 0.0032 | 0.0079 | 0.0151 | 0.0224 | 0.0335 | 0.0446 | 61% |
| Yb–Yb | 3.709 | 1 | 0.0032 | 0.0078 | 0.0150 | 0.0223 | 0.0333 | 0.0444 | 57% |
| Yb–Yb | 3.718 | 1 | 0.0033 | 0.0081 | 0.0156 | 0.0231 | 0.0346 | 0.0461 | 60% |
| Yb–Yb | 3.722 | 1 | 0.0033 | 0.0082 | 0.0158 | 0.0235 | 0.0351 | 0.0467 | 59% |
| Yb–Yb | 3.724 | 1 | 0.0033 | 0.0082 | 0.0157 | 0.0234 | 0.0350 | 0.0466 | 59% |
| Yb–Yb | 3.726 | 1 | 0.0033 | 0.0084 | 0.0161 | 0.0239 | 0.0358 | 0.0476 | 60% |
| Yb–Yb | 3.736 | 1 | 0.0033 | 0.0082 | 0.0158 | 0.0234 | 0.0350 | 0.0467 | 56% |
| Yb–Yb | 3.738 | 1 | 0.0033 | 0.0083 | 0.0158 | 0.0236 | 0.0352 | 0.0469 | 57% |
| Yb–Yb | 3.741 | 1 | 0.0034 | 0.0084 | 0.0162 | 0.0241 | 0.0360 | 0.0480 | 58% |
| Yb–Yb | 3.741 | 1 | 0.0033 | 0.0083 | 0.0159 | 0.0237 | 0.0354 | 0.0472 | 57% |
| Yb–Yb | 4.295 | 1 | 0.0061 | 0.0214 | 0.0422 | 0.0630 | 0.0944 | 0.1258 | −4% |
| Yb–Yb | 4.306 | 1 | 0.0058 | 0.0199 | 0.0391 | 0.0585 | 0.0876 | 0.1167 | −1% |
| Yb–Yb | 4.307 | 1 | 0.0058 | 0.0197 | 0.0388 | 0.0580 | 0.0869 | 0.1158 | −2% |
| Yb–Yb | 4.312 | 1 | 0.0058 | 0.0200 | 0.0392 | 0.0587 | 0.0879 | 0.1171 | −1% |
| Yb–Yb | 4.314 | 1 | 0.0059 | 0.0205 | 0.0403 | 0.0603 | 0.0903 | 0.1203 | −1% |
| Yb–Yb | 4.337 | 1 | 0.0060 | 0.0208 | 0.0409 | 0.0611 | 0.0915 | 0.1220 | −4% |
| Yb–Yb | 4.338 | 1 | 0.0060 | 0.0208 | 0.0408 | 0.0610 | 0.0914 | 0.1219 | −2% |
| Yb–Yb | 4.357 | 1 | 0.0057 | 0.0193 | 0.0379 | 0.0567 | 0.0849 | 0.1131 | 1% |
| Yb–Yb | 4.395 | 1 | 0.0056 | 0.0189 | 0.0371 | 0.0555 | 0.0831 | 0.1108 | −1% |
| Yb–Yb | 4.413 | 1 | 0.0057 | 0.0196 | 0.0385 | 0.0576 | 0.0863 | 0.1150 | 0% |
| Yb–Yb | 4.480 | 1 | 0.0048 | 0.0153 | 0.0299 | 0.0446 | 0.0668 | 0.0890 | 14% |
| Yb–Yb | 4.487 | 1 | 0.0051 | 0.0166 | 0.0324 | 0.0485 | 0.0726 | 0.0967 | 7% |

Where a shell is narrow, a measurement sees its thermal σ² and the static variance of its lengths added together. By kind, and split at any gap of over 0.2 Å, these are:

| Pair | Contacts in the primitive cell | Mean length (Å) | Static variance (Å²) | Thermal σ² at 20 K (Å²) | At 300 K | Range of lengths (Å) | Range of σ² at 300 K |
| --- | --- | --- | --- | --- | --- | --- | --- |
| Sm–Sm from 3.62 Å | 8 | 3.692 | 0.0012 | 0.0036 | 0.0242 | 3.623 to 3.733 | 0.0221 to 0.0256 |
| Sm–Sm from 4.11 Å | 2 | 4.204 | 0.0098 | 0.0058 | 0.0545 | 4.105 to 4.303 | 0.0471 to 0.0619 |
| Sm–Eu from 3.64 Å | 30 | 3.752 | 0.0019 | 0.0034 | 0.0224 | 3.636 to 3.854 | 0.0195 to 0.0251 |
| Sm–Eu from 4.15 Å | 25 | 4.331 | 0.0072 | 0.0053 | 0.0489 | 4.151 to 4.455 | 0.0426 to 0.0522 |
| Yb–Sm from 3.66 Å | 18 | 3.711 | 0.0007 | 0.0033 | 0.0222 | 3.660 to 3.773 | 0.0204 to 0.0242 |
| Yb–Sm from 4.14 Å | 19 | 4.333 | 0.0112 | 0.0056 | 0.0546 | 4.136 to 4.565 | 0.0476 to 0.0606 |
| Eu–Eu from 3.75 Å | 68 | 3.804 | 0.0007 | 0.0033 | 0.0216 | 3.753 to 3.857 | 0.0201 to 0.0234 |
| Eu–Eu from 4.20 Å | 51 | 4.343 | 0.0063 | 0.0049 | 0.0434 | 4.202 to 4.579 | 0.0377 to 0.0476 |
| Yb–Eu from 3.67 Å | 74 | 3.758 | 0.0015 | 0.0033 | 0.0217 | 3.674 to 3.859 | 0.0190 to 0.0254 |
| Yb–Eu from 4.18 Å | 53 | 4.350 | 0.0070 | 0.0053 | 0.0496 | 4.183 to 4.569 | 0.0433 to 0.0534 |
| Yb–Yb from 3.64 Å | 18 | 3.704 | 0.0008 | 0.0032 | 0.0225 | 3.642 to 3.741 | 0.0202 to 0.0241 |
| Yb–Yb from 4.29 Å | 12 | 4.362 | 0.0042 | 0.0057 | 0.0570 | 4.295 to 4.487 | 0.0446 to 0.0630 |

### Pair distribution

Every pair within 13.5 Å adds a Gaussian of variance σ² at its distance. With ρᵢⱼ(r) the pairs of two elements per Å and per atom, each counted from both of its atoms, ρ the atoms per Å³ and w an element's weight, G(r) = Σ wᵢ·wⱼ·ρᵢⱼ(r)/(⟨w⟩²·r) − 4πr·ρ. Here ρ = 1/40.912. For X-rays w is taken as the atomic number, and for neutrons it is the natural element's scattering length in pymatgen's table. At 300 K, in 1/Å²:

| r (Å) | X-rays | neutrons |
| --- | --- | --- |
| 1.20 | −0.37 | −0.37 |
| 1.30 | −0.40 | −0.40 |
| 1.40 | −0.43 | −0.43 |
| 1.50 | −0.46 | −0.46 |
| 1.60 | −0.49 | −0.49 |
| 1.70 | −0.52 | −0.52 |
| 1.80 | −0.55 | −0.55 |
| 1.90 | −0.58 | −0.58 |
| 2.00 | −0.61 | −0.61 |
| 2.10 | −0.65 | −0.65 |
| 2.20 | −0.68 | −0.68 |
| 2.30 | −0.71 | −0.71 |
| 2.40 | −0.74 | −0.74 |
| 2.50 | −0.77 | −0.77 |
| 2.60 | −0.80 | −0.80 |
| 2.70 | −0.83 | −0.83 |
| 2.80 | −0.86 | −0.86 |
| 2.90 | −0.89 | −0.89 |
| 3.00 | −0.92 | −0.92 |
| 3.10 | −0.95 | −0.95 |
| 3.20 | −0.97 | −0.97 |
| 3.30 | −0.93 | −0.94 |
| 3.40 | −0.62 | −0.62 |
| 3.50 | 0.40 | 0.42 |
| 3.60 | 2.30 | 2.36 |
| 3.70 | 4.08 | 4.17 |
| 3.80 | 4.22 | 4.26 |
| 3.90 | 2.74 | 2.70 |
| 4.00 | 1.22 | 1.14 |
| 4.10 | 0.68 | 0.58 |
| 4.20 | 0.82 | 0.73 |
| 4.30 | 1.01 | 0.94 |
| 4.40 | 0.87 | 0.83 |
| 4.50 | 0.40 | 0.39 |
| 4.60 | −0.20 | −0.20 |
| 4.70 | −0.76 | −0.75 |
| 4.80 | −1.14 | −1.14 |
| 4.90 | −1.37 | −1.37 |
| 5.00 | −1.49 | −1.49 |
| 5.10 | −1.55 | −1.55 |
| 5.20 | −1.59 | −1.59 |
| 5.30 | −1.62 | −1.63 |
| 5.40 | −1.65 | −1.65 |
| 5.50 | −1.63 | −1.64 |
| 5.60 | −1.54 | −1.55 |
| 5.70 | −1.25 | −1.27 |
| 5.80 | −0.67 | −0.70 |
| 5.90 | 0.20 | 0.18 |
| 6.00 | 1.13 | 1.11 |
| 6.10 | 1.67 | 1.68 |
| 6.20 | 1.52 | 1.54 |
| 6.30 | 0.75 | 0.77 |
| 6.40 | −0.26 | −0.25 |
| 6.50 | −1.07 | −1.07 |
| 6.60 | −1.46 | −1.47 |
| 6.70 | −1.35 | −1.37 |
| 6.80 | −0.70 | −0.72 |
| 6.90 | 0.49 | 0.46 |
| 7.00 | 2.00 | 1.98 |
| 7.10 | 3.39 | 3.38 |
| 7.20 | 4.17 | 4.18 |
| 7.30 | 4.13 | 4.16 |
| 7.40 | 3.38 | 3.43 |
| 7.50 | 2.20 | 2.24 |
| 7.60 | 0.82 | 0.85 |
| 7.70 | −0.47 | −0.46 |
| 7.80 | −1.45 | −1.45 |
| 7.90 | −2.04 | −2.04 |
| 8.00 | −2.31 | −2.31 |

### Kinetic energies and isotopes

An atom's kinetic energy K is half of its share of every mode's energy, and its mean force constant is its mass times its mean square angular frequency. K exceeds the classical 3kT/2 by an amount that, when hot, goes as the force constant over the mass, so among one element's sites the stiffest draws the heavy isotopes most. Modes too soft to count elsewhere are given their classical energy here. For a nominal isotope one unit heavier than the element's mean mass m, whether or not it has one, ln β = (K/kT − 3/2)/(m + 1), to first order in the mass. For the first site below at 300 K that is (39.081/25.852 − 1.5)/(150.36 + 1) = 0.08×10⁻³. Between two phases at equilibrium the difference of their 1000 ln β is the vibrational part of the fractionation, per thousand. In the heaviest elements the nucleus's size matters more.

| Element | Atoms | Nearest neighbour (Å) | K at 20 K (meV) | K at 300 K | K at 600 K | Force constant (N/m) | 1000 ln β at 300 K | At 600 K |
| --- | --- | --- | --- | --- | --- | --- | --- | --- |
| Sm | 1 | 3.623 | 5.884 | 39.081 | 77.708 | 36 | 0.08 | 0.02 |
| Sm | 1 | 3.648 | 5.791 | 39.070 | 77.702 | 35 | 0.07 | 0.02 |
| Sm | 1 | 3.700 | 5.815 | 39.072 | 77.703 | 35 | 0.08 | 0.02 |
| Sm | 1 | 3.636 | 5.768 | 39.071 | 77.703 | 35 | 0.07 | 0.02 |
| Sm | 1 | 3.648 | 5.787 | 39.072 | 77.703 | 35 | 0.08 | 0.02 |
| Sm | 1 | 3.660 | 5.917 | 39.085 | 77.710 | 37 | 0.08 | 0.02 |
| Sm | 1 | 3.659 | 5.817 | 39.075 | 77.705 | 35 | 0.08 | 0.02 |
| Sm | 1 | 3.623 | 5.796 | 39.074 | 77.704 | 35 | 0.08 | 0.02 |
| Eu | 1 | 3.793 | 5.883 | 39.081 | 77.708 | 37 | 0.08 | 0.02 |
| Eu | 1 | 3.714 | 6.021 | 39.097 | 77.716 | 38 | 0.08 | 0.02 |
| Eu | 1 | 3.735 | 5.984 | 39.093 | 77.714 | 38 | 0.08 | 0.02 |
| Eu | 1 | 3.699 | 6.015 | 39.097 | 77.716 | 38 | 0.08 | 0.02 |
| Eu | 1 | 3.693 | 5.953 | 39.090 | 77.712 | 38 | 0.08 | 0.02 |
| Eu | 1 | 3.752 | 5.885 | 39.081 | 77.708 | 37 | 0.08 | 0.02 |
| Eu | 1 | 3.768 | 5.941 | 39.087 | 77.711 | 37 | 0.08 | 0.02 |
| Eu | 1 | 3.716 | 5.966 | 39.092 | 77.713 | 38 | 0.08 | 0.02 |
| Eu | 1 | 3.705 | 5.960 | 39.090 | 77.712 | 38 | 0.08 | 0.02 |
| Eu | 1 | 3.738 | 5.950 | 39.088 | 77.711 | 37 | 0.08 | 0.02 |
| Eu | 1 | 3.719 | 5.912 | 39.084 | 77.709 | 37 | 0.08 | 0.02 |
| Eu | 1 | 3.751 | 5.919 | 39.084 | 77.709 | 37 | 0.08 | 0.02 |
| Eu | 1 | 3.730 | 5.904 | 39.082 | 77.708 | 37 | 0.08 | 0.02 |
| Eu | 1 | 3.693 | 5.944 | 39.089 | 77.712 | 38 | 0.08 | 0.02 |
| Eu | 1 | 3.729 | 5.981 | 39.092 | 77.713 | 38 | 0.08 | 0.02 |
| Eu | 1 | 3.695 | 6.018 | 39.097 | 77.716 | 39 | 0.08 | 0.02 |
| Eu | 1 | 3.740 | 5.908 | 39.084 | 77.709 | 37 | 0.08 | 0.02 |
| Eu | 1 | 3.727 | 5.945 | 39.089 | 77.712 | 38 | 0.08 | 0.02 |
| Eu | 1 | 3.778 | 5.866 | 39.078 | 77.706 | 36 | 0.08 | 0.02 |
| Eu | 1 | 3.763 | 5.876 | 39.081 | 77.708 | 37 | 0.08 | 0.02 |
| Eu | 1 | 3.659 | 6.061 | 39.102 | 77.718 | 39 | 0.08 | 0.02 |
| Eu | 1 | 3.636 | 6.058 | 39.103 | 77.719 | 39 | 0.08 | 0.02 |
| Eu | 1 | 3.732 | 5.989 | 39.092 | 77.713 | 38 | 0.08 | 0.02 |
| Eu | 1 | 3.761 | 5.895 | 39.083 | 77.709 | 37 | 0.08 | 0.02 |
| Eu | 1 | 3.731 | 5.983 | 39.092 | 77.713 | 38 | 0.08 | 0.02 |
| Eu | 1 | 3.770 | 5.924 | 39.084 | 77.709 | 37 | 0.08 | 0.02 |
| Eu | 1 | 3.674 | 6.012 | 39.097 | 77.716 | 39 | 0.08 | 0.02 |
| Eu | 1 | 3.746 | 5.926 | 39.084 | 77.709 | 37 | 0.08 | 0.02 |
| Eu | 1 | 3.749 | 5.899 | 39.083 | 77.709 | 37 | 0.08 | 0.02 |
| Eu | 1 | 3.680 | 5.987 | 39.094 | 77.714 | 38 | 0.08 | 0.02 |
| Yb | 1 | 3.704 | 5.508 | 39.040 | 77.687 | 36 | 0.06 | 0.01 |
| Yb | 1 | 3.718 | 5.504 | 39.039 | 77.687 | 36 | 0.06 | 0.01 |
| Yb | 1 | 3.642 | 5.664 | 39.059 | 77.697 | 39 | 0.06 | 0.02 |
| Yb | 1 | 3.705 | 5.544 | 39.046 | 77.690 | 37 | 0.06 | 0.01 |
| Yb | 1 | 3.674 | 5.587 | 39.051 | 77.693 | 38 | 0.06 | 0.02 |
| Yb | 1 | 3.679 | 5.515 | 39.041 | 77.688 | 36 | 0.06 | 0.01 |
| Yb | 1 | 3.677 | 5.571 | 39.046 | 77.690 | 37 | 0.06 | 0.01 |
| Yb | 1 | 3.677 | 5.557 | 39.045 | 77.690 | 37 | 0.06 | 0.01 |
| Yb | 1 | 3.696 | 5.476 | 39.035 | 77.685 | 35 | 0.06 | 0.01 |
| Yb | 1 | 3.677 | 5.559 | 39.046 | 77.690 | 37 | 0.06 | 0.01 |
| Yb | 1 | 3.682 | 5.549 | 39.046 | 77.690 | 37 | 0.06 | 0.01 |
| Yb | 1 | 3.695 | 5.488 | 39.038 | 77.686 | 36 | 0.06 | 0.01 |
| Yb | 1 | 3.667 | 5.481 | 39.036 | 77.685 | 35 | 0.06 | 0.01 |
| Yb | 1 | 3.642 | 5.516 | 39.040 | 77.687 | 36 | 0.06 | 0.01 |
| Yb | 1 | 3.709 | 5.569 | 39.047 | 77.691 | 37 | 0.06 | 0.01 |
| Yb | 1 | 3.679 | 5.584 | 39.049 | 77.692 | 37 | 0.06 | 0.02 |

## Ordering F3-866

The phonons are the learned potential's, from a supercell of 1026 atoms and a mesh of 6×8×6 wave vectors. Distances are those of its static structure, with no thermal expansion.

### Near contacts

Each row is a set of contacts that symmetry makes equal, in the first shell of its two elements. Two elements are listed if their shortest distance is within 1.25 times the larger of their nearest-neighbour distances. A shell ends at the widest gap in their distances that begins within 1.35 times the shortest. σ² is in Å². The last column is the share of the two atoms' separate motion at 300 K that their moving together removes.
